# A search for the first decomposition for F1-1: BaSr2Br3Cl3

Its self-consistent runs, the preliminary ones and those for corrections included. Energies and band edges depend on the cutoff and k-points, and different programs and functionals share no zero
| Program | Functional | Cutoff (eV) | Cell | Å³/atom | k-points | Energy (eV) | Pressure (GPa) | Largest force (eV/Å) |
| --- | --- | --- | --- | --- | --- | --- | --- | --- |
| VASP | r2scan+rvv10 (spin) | 500 | Ba4Br4Cl4 | 31.582 | 8 | −218.46160 |  | 0.0282 |
| VASP | r2scan+rvv10 | 600 | Ba4Br4Cl4 | 30.867 | 6 | −218.49382 | −0.008 | 0.0022 |
| VASP | r2scan+rvv10 | 600 | Ba4Br4Cl4 | 30.867 | 18 | −218.49966 | 0.036 | 0.0037 |
| VASP | r2scan+rvv10 (spin) | 500 | Sr4Br4Cl4 | 27.627 | 8 | −185.86484 |  | 0.0258 |
| VASP | r2scan+rvv10 | 600 | Sr4Br4Cl4 | 27.081 | 6 | −185.88781 | 0.002 | 0.0050 |
| VASP | r2scan+rvv10 | 600 | Sr4Br4Cl4 | 27.081 | 18 | −185.89023 | 0.044 | 0.0051 |
| VASP | r2scan+rvv10 (spin) | 500 | Ba4Br8 | 34.482 | 6 | −244.60674 |  | 0.0300 |
| VASP | r2scan+rvv10 | 600 | Ba4Br8 | 33.642 | 6 | −244.63728 | 0.013 | 0.0061 |
| VASP | r2scan+rvv10 | 600 | Ba4Br8 | 33.642 | 16 | −244.64336 | 0.026 | 0.0075 |
| VASP | r2scan+rvv10 (spin) | 500 | Ba2Sr1Br6 | 32.579 | 9 | −175.30592 |  | 0.0333 |
| VASP | r2scan+rvv10 | 600 | Ba2Sr1Br6 | 31.946 | 6 | −175.32288 | −0.000 | 0.0055 |
| VASP | r2scan+rvv10 | 600 | Ba2Sr1Br6 | 31.946 | 16 | −175.32561 | 0.001 | 0.0048 |
| VASP | r2scan+rvv10 (spin) | 500 | Ba12Br16Cl8 | 32.521 | 6 | −681.42191 |  | 0.0378 |
| VASP | r2scan+rvv10 | 600 | Ba12Br16Cl8 | 31.792 | 3 | −681.52061 | −0.011 | 0.0071 |
| VASP | r2scan+rvv10 | 600 | Ba12Br16Cl8 | 31.792 | 13 | −681.53118 | 0.034 | 0.0056 |
